# Excerpts of the magnetic runs: Mn3Sn2SO9 (part 2 of 4)

These runs are our DFT code's, and start from VASP's structure. Unless another functional is named they are based on r²SCAN, with a Hubbard U where the polymorph has one.

The nominal charges in Mn3Sn2SO9 are Mn +4, Sn +4, S -2 and O -2.

The order that is called the lowest from here on, polymorph S3
uud in 100/010/001


Our DFT code, HSE06, polymorph S3, the lowest order, run in supercell 100/010/002
Crystal: 30 atoms, lattice volume = 412.440 Å³
Magnetization: 10.0000 μB (138.0000 up, 128.0000 down)
Absolute magnetization: 29.4530 μB (∫|ρ↑−ρ↓|, with the PAW one-centre terms)
E sigma→0 (E₀):  -59520.992549 eV

Our DFT code, HSE06, polymorph S3, a rival (uudddu in 100/010/002), run in supercell 100/010/002
Crystal: 30 atoms, lattice volume = 412.440 Å³
Magnetization: 0.0000 μB (133.0000 up, 133.0000 down)
Absolute magnetization: 29.3564 μB (∫|ρ↑−ρ↓|, with the PAW one-centre terms)
E sigma→0 (E₀):  -59520.996177 eV

That rival above the lowest order, polymorph S3. It is the closest among the orders that fit one supercell with the lowest, kept their moments before the hybrid and differ from it in the fitted pairs' alignments. The hybrid's difference is rounded to a hundredth of a meV
functional  meV a primitive cell
r²SCAN+U    0.419
HSE06       -1.810

Classical Monte Carlo on the fitted couplings, without anisotropy, polymorph S3. Those that aren't determined keep the damped fit's own values. The order parameter m is the root of the spins' share in their strongest wavevector, and the other columns are the largest cell's. χ is from the net moment's mean square with nothing subtracted, so in a cell with a net moment it grows with the cell
T (K)  m, 432 spins  m, 1800 spins  m, 4704 spins  C (k_B a spin)  χ (μB/T a spin)  net moment / saturation  wavevector
3.74   0.863         0.851          0.847          1.04            0.104            0.004                    0 0 0.5
4.96   0.816         0.803          0.798          1.04            0.0996           0.005                    0 0 0.5
6.14   0.769         0.756          0.748          1.13            0.106            0.005                    0 0 0.5
8.14   0.689         0.668          0.657          1.30            0.102            0.006                    0 0 0.5
10.1   0.572         0.558          0.534          1.37            0.104            0.007                    0 0 0.5
13.4   0.308         0.185          0.131          1.07            0.106            0.008                    0.071 0 0.5
17.7   0.214         0.121          0.081          0.52            0.0806           0.008                    0 0 0.375
21.9   0.190         0.105          0.070          0.59            0.0688           0.008                    0.071 0 0.5
29.1   0.176         0.095          0.062          0.36            0.066            0.009                    0.071 0.071 0.75

Peaks in that Monte Carlo, polymorph S3
spins  peak of m's variance (K)  maximum of smoothed C (K)  its height (k_B a spin)
432    12.51                     11.6                       1.38
1800   12.25                     11.6                       1.50
4704   12.09                     11.6                       1.75
peak of m's variance for 8 sets of couplings drawn from the fit's errors, each cooled through half as many temperatures, 432 spins (K): 12.78, 9.04, 7.67, 10.68, 13.92, 5.07, 9.08, 6.09
their standard deviation (K): 3.08
m at the lowest temperature (0.908 K), from the smallest cell to the largest: 0.965, 0.963, 0.962
the largest cell's strongest wavevector at the 40 temperatures below the peak: 0 0 0.5 at 40
its highest m there: 0.962

The lowest order after its own relaxation in r²SCAN+U+D4, polymorph S3
state         atoms  volume (Å³ an atom)  space group  E (eV)        gap (eV)  moments (μB)
lowest order  15     13.722               P1           -29814.72016  2.771     Mn +4.12,+4.19,-4.29



Our DFT code, the lowest of the runs with spin–orbit coupling, polymorph S3. Fully relativistic potentials give this energy a zero of its own.
Magnetization: |M| = 4.9983 μB,  M = (+3.7879, -0.5640, -3.2120) μB
E sigma→0 (E₀):  -29788.962927 eV
--- Hubbard shell moments (per corrected site; Tr N in electrons; μ in μ_B) ---
  shell 0 (Mn): Tr N=5.2028  μ_S=(+3.5816, -0.5336, -3.0371)  μ_L=(+0.0004, -0.0000, -0.0005)  μ=(+3.5820, -0.5337, -3.0376)
  shell 1 (Mn): Tr N=5.1866  μ_S=(+3.6069, -0.5374, -3.0586)  μ_L=(+0.0004, -0.0001, -0.0002)  μ=(+3.6073, -0.5375, -3.0588)
  shell 2 (Mn): Tr N=5.1696  μ_S=(-3.6202, +0.5393, +3.0698)  μ_L=(-0.0003, +0.0001, +0.0003)  μ=(-3.6205, +0.5394, +3.0702)



Our DFT code, high-frequency dielectric tensor by linear response in HSE06, polymorph S3, and the hybrid's share of exact exchange
  3.459    0.000    0.002
  0.000    3.352   -0.055
  0.002   -0.055    3.123
3 / trace = 3 / 9.934 = 0.302
Our DFT code warned that the k-mesh looks too coarse for this response.

On the structure relaxed in r2SCAN+EpsX+D4, polymorph S3 (15 atoms, P1, 13.314 Å³ an atom). The gaps are between the points of a coarse k-mesh, and so are upper limits
method and order                E (eV)        gap (eV)  net moment (μB)  moments (μB)
r2SCAN+EpsX+D4, lowest order    -29808.78831  5.277     5.0              Mn +4.13,+4.21,-4.31
r2SCAN+EpsX+D4, parallel spins  -29808.7562   4.982     15.0             Mn +4.13,+4.21,+4.31
HSE06+D4, lowest order          -29763.65734  3.562     5.0              Mn +4.07,+4.15,-4.26

The lowest order's own cell after that relaxation, and its moments over 0.3 μB, polymorph S3
a =   5.2651   0.0006   0.0068  (Å; length 5.265)
b =   2.6130   4.6346  -0.0038  (Å; length 5.320)
c =   2.5841  -1.2779   8.1899  (Å; length 8.683)
element  fractional position   moment (μB)
Mn       0.0190 0.8780 0.0373  +4.13
Mn       0.2966 0.7637 0.6129  +4.21
Mn       0.6155 0.5403 0.2139  -4.31

Starting structure, polymorph S4, as r²SCAN+rVV10 relaxed it
atoms  volume (Å³ an atom)
60     12.479

Our DFT code, linear response in r²SCAN+U, polymorph S4, in a first state, with U in = Mn 4.0 eV, cell repeated 1×1×1
Crystal: 60 atoms, lattice volume = 748.768 Å³
Mn (atom 40 and its equivalents): n₀ = 5.1726, χ₀ = -0.0399 eV⁻¹, χ = -0.0357 eV⁻¹, U = 2.921 eV
Mn (atom 41 and its equivalents): n₀ = 5.1796, χ₀ = -0.0394 eV⁻¹, χ = -0.0351 eV⁻¹, U = 3.049 eV
Mn (atom 42 and its equivalents): n₀ = 5.1766, χ₀ = -0.0392 eV⁻¹, χ = -0.0350 eV⁻¹, U = 3.065 eV
Mn (atom 43 and its equivalents): n₀ = 5.1715, χ₀ = -0.0394 eV⁻¹, χ = -0.0354 eV⁻¹, U = 2.906 eV
Mn (atom 44 and its equivalents): n₀ = 5.1891, χ₀ = -0.0428 eV⁻¹, χ = -0.0377 eV⁻¹, U = 3.152 eV
Mn (atom 45 and its equivalents): n₀ = 5.1922, χ₀ = -0.0419 eV⁻¹, χ = -0.0370 eV⁻¹, U = 3.127 eV
Mn (atom 46 and its equivalents): n₀ = 5.1748, χ₀ = -0.0413 eV⁻¹, χ = -0.0367 eV⁻¹, U = 3.020 eV
Mn (atom 47 and its equivalents): n₀ = 5.1775, χ₀ = -0.0397 eV⁻¹, χ = -0.0354 eV⁻¹, U = 3.084 eV
(the other sites' lines are left out, though they count in each element's mean)

Our DFT code, linear response in r²SCAN+U, polymorph S4, in the lowest state of the search below, with U in = Mn 3.05 eV, cell repeated 1×1×1
Crystal: 60 atoms, lattice volume = 748.768 Å³
Mn (atom 40 and its equivalents): n₀ = 5.1860, χ₀ = -0.0448 eV⁻¹, χ = -0.0394 eV⁻¹, U = 3.072 eV
Mn (atom 41 and its equivalents): n₀ = 5.1927, χ₀ = -0.0441 eV⁻¹, χ = -0.0387 eV⁻¹, U = 3.207 eV
Mn (atom 42 and its equivalents): n₀ = 5.1895, χ₀ = -0.0440 eV⁻¹, χ = -0.0385 eV⁻¹, U = 3.225 eV
Mn (atom 43 and its equivalents): n₀ = 5.1848, χ₀ = -0.0443 eV⁻¹, χ = -0.0390 eV⁻¹, U = 3.059 eV
Mn (atom 44 and its equivalents): n₀ = 5.2030, χ₀ = -0.0480 eV⁻¹, χ = -0.0415 eV⁻¹, U = 3.291 eV
Mn (atom 45 and its equivalents): n₀ = 5.2061, χ₀ = -0.0469 eV⁻¹, χ = -0.0407 eV⁻¹, U = 3.274 eV
Mn (atom 46 and its equivalents): n₀ = 5.1881, χ₀ = -0.0465 eV⁻¹, χ = -0.0405 eV⁻¹, U = 3.170 eV
Mn (atom 47 and its equivalents): n₀ = 5.1904, χ₀ = -0.0446 eV⁻¹, χ = -0.0390 eV⁻¹, U = 3.243 eV
(the other sites' lines are left out, though they count in each element's mean)

U by element, polymorph S4. The U used comes from the state before the last search, as the mean over that element's sites, and the last column is how far it moves when recalculated in that search's lowest state
element  U used (eV)  from             change (eV)
Mn       3.05         linear response  0.15

Occupation-matrix control in r²SCAN+U, polymorph S4, Mn with 3 electrons: 12 of 12 starts converged, and the lowest 10 end within 1 meV an ion of each other
above lowest (eV an ion)  gap (eV)  moments (μB)
0.0000                    2.30      Mn |m| 4.12 to 4.27

Our DFT code, U-ramping in r²SCAN+U, polymorph S4 (some columns)
ramp step   1: up U = 0.0000 eV  F+E_penalty+E_count = -119257.63447317 eV  (n_scf = 26, accepted)
ramp step   2: up U = 0.2500 eV  F+E_penalty+E_count = -119257.19280633 eV  (n_scf = 11, accepted)
ramp step   3: up U = 0.5000 eV  F+E_penalty+E_count = -119256.76014100 eV  (n_scf = 11, accepted)
ramp step   4: up U = 1.0000 eV  F+E_penalty+E_count = -119255.92080570 eV  (n_scf = 12, accepted)
ramp step   5: up U = 1.5000 eV  F+E_penalty+E_count = -119255.11456451 eV  (n_scf = 12, accepted)
ramp step   6: up U = 2.2500 eV  F+E_penalty+E_count = -119253.96348352 eV  (n_scf = 13, accepted)
ramp step   7: up U = 3.0000 eV  F+E_penalty+E_count = -119252.87765282 eV  (n_scf = 13, accepted)
ramp step   8: up U = 3.0500 eV  F+E_penalty+E_count = -119252.80746428 eV  (n_scf = 8, accepted)

The routes to the ground state at that U, polymorph S4. Each is named for its start, which the run is free to leave. The fillings tried have the nominal charge's count of electrons, or one within an electron of it. Where none of them beat the state that the search began with, an element's lowest filling is that state's
route                          E (eV)         gap (eV)  moments (μB)
lowest of all                  -119252.93444  2.611     Mn |m| 4.11 to 4.27
each element's lowest filling  -119252.80746  2.299     Mn |m| 4.12 to 4.27
Our code's search              -119252.93444  2.611     Mn |m| 4.11 to 4.27
U-ramping                      -119252.80746  2.299     Mn |m| 4.12 to 4.27

The state that goes on, after relaxation of the cell and atoms in r²SCAN+U+D4, polymorph S4
state      atoms  volume (Å³ an atom)  space group  E (eV)         gap (eV)  moments (μB)
filling 1  60     12.615               P1           -119258.95587  2.27      Mn |m| 4.14 to 4.31

The primitive cell to which the supercells and wavevectors below refer, and its spins, polymorph S4
a =   5.3773   0.0003  -0.0024  (Å; length 5.377)
b =  -0.0161   8.7207  -0.0747  (Å; length 8.721)
c =  -0.7649  -1.3575  16.1527  (Å; length 16.228)
element  fractional position   moment (μB)
Mn       0.6555 0.3454 0.7486  +4.18
Mn       0.9829 0.9585 0.5912  +4.31
Mn       0.6589 0.0508 0.9079  +4.30
Mn       0.9864 0.6621 0.7544  +4.19
Mn       0.5092 0.5425 0.5929  +4.18
Mn       0.1334 0.4577 0.9076  +4.20
Mn       0.0750 0.3800 0.2397  +4.23
Mn       0.6877 0.9872 0.0898  +4.25
Mn       0.2269 0.0060 0.4066  +4.25
Mn       0.5833 0.6214 0.2526  +4.21
Mn       0.1432 0.5875 0.0905  +4.17
Mn       0.6670 0.4096 0.4027  +4.14

Collinear spin orders in r²SCAN+U, polymorph S4: the lowest 14 of 38, each against parallel spins in its own supercell (rows of the matrix on the primitive cell)
supercell    spins                     above parallel (meV a primitive cell)  gap (eV)
100/010/001  udduddduuduu              -106.051                               2.63
100/010/001  uddudddududu              -101.854                               2.62
100/010/001  udduddduduud              -98.167                                2.58
100/010/001  uddudddudduu              -97.600                                2.57
100/010/001  uduudddududu              -92.177                                2.63
100/010/001  uduuddduuudu              -90.632                                2.63
100/010/001  uddudddduudu              -89.936                                2.63
100/010/001  udududdududu              -85.987                                2.57
100/010/001  uuuudddddduu              -85.056                                2.56
101/010/002  dudduuudduududududuuuddu  -84.208                                2.49
100/010/001  uuddudduuduu              -83.839                                2.53
100/010/001  uudduduuddud              -81.815                                2.58
100/010/001  uuduuduuudud              -81.287                                2.48
100/010/001  udududdddduu              -80.447                                2.55

The order that is called the lowest from here on, polymorph S4
udduddduuduu in 100/010/001


Our DFT code, HSE06, polymorph S4, the lowest order, run in supercell 100/010/001
Crystal: 60 atoms, lattice volume = 756.900 Å³
Magnetization: 0.0000 μB (266.0000 up, 266.0000 down)
Absolute magnetization: 58.5552 μB (∫|ρ↑−ρ↓|, with the PAW one-centre terms)
E sigma→0 (E₀):  -119040.864431 eV

Our DFT code, HSE06, polymorph S4, a rival (uddudddududu in 100/010/001), run in supercell 100/010/001
Crystal: 60 atoms, lattice volume = 756.900 Å³
Magnetization: -10.0000 μB (261.0000 up, 271.0000 down)
Absolute magnetization: 58.7742 μB (∫|ρ↑−ρ↓|, with the PAW one-centre terms)
E sigma→0 (E₀):  -119040.852384 eV

That rival above the lowest order, polymorph S4. It is the closest among the orders that fit one supercell with the lowest, kept their moments before the hybrid and differ from it in the fitted pairs' alignments. The hybrid's difference is rounded to a hundredth of a meV
functional  meV a primitive cell
r²SCAN+U    4.197
HSE06       12.050

Classical Monte Carlo on the fitted couplings, without anisotropy, polymorph S4. Those that aren't determined keep the damped fit's own values. The order parameter m is the root of the spins' share in their strongest wavevector, and the other columns are the largest cell's. χ is from the net moment's mean square with nothing subtracted, so in a cell with a net moment it grows with the cell
T (K)  m, 576 spins  m, 768 spins  m, 4608 spins  C (k_B a spin)  χ (μB/T a spin)  net moment / saturation  wavevector
2.27   0.658         0.646         0.649          1.00            0.153            0.004                    0.5 0 0
3.01   0.630         0.624         0.618          1.01            0.0954           0.004                    0.5 0 0
3.99   0.593         0.584         0.572          0.88            0.0683           0.004                    0.5 0 0
5      0.546         0.531         0.512          0.96            0.0642           0.004                    0.5 0 0
6.55   0.437         0.413         0.370          1.33            0.0616           0.004                    0 0 0
8.69   0.306         0.276         0.137          1.16            0.0657           0.005                    0.083 0 0
10.7   0.270         0.237         0.114          0.96            0.0629           0.006                    0.5 0 0.25
14.3   0.252         0.223         0.101          0.78            0.0602           0.006                    0.417 0 0.25

Peaks in that Monte Carlo, polymorph S4
spins  peak of m's variance (K)  maximum of smoothed C (K)  its height (k_B a spin)
576    7.4                       6.1                        1.37
768    7.05                      6.55                       1.52
4608   7.12                      7.03                       1.44
peak of m's variance for 8 sets of couplings drawn from the fit's errors, each cooled through half as many temperatures, 576 spins (K): 13.79, 11.37, 6.43, 14.75, 9.57, 7.46, 3.96, 8.12
their standard deviation (K): 3.7
m at the lowest temperature (1.29 K), from the smallest cell to the largest: 0.687, 0.688, 0.683
the largest cell's strongest wavevector at the 27 temperatures below the peak: 0.5 0 0 at 25; 0 0 0 at 2
its highest m there: 0.683, too low to establish an order with one wavevector

The lowest order after its own relaxation in r²SCAN+U+D4, polymorph S4
state         atoms  volume (Å³ an atom)  space group  E (eV)         gap (eV)  moments (μB)
lowest order  60     12.597               P1           -119259.06619  2.622     Mn |m| 4.13 to 4.30



Our DFT code, the lowest of the runs with spin–orbit coupling, polymorph S4. Fully relativistic potentials give this energy a zero of its own.
Magnetization: |M| = 0.0003 μB,  M = (-0.0003, -0.0000, -0.0001) μB
E sigma→0 (E₀):  -119155.589989 eV
--- Hubbard shell moments (per corrected site; Tr N in electrons; μ in μ_B) ---
  shell 0 (Mn): Tr N=5.1868  μ_S=(-1.5407, +1.4402, +4.2702)  μ_L=(-0.0003, +0.0002, +0.0005)  μ=(-1.5410, +1.4405, +4.2706)
  shell 1 (Mn): Tr N=5.1887  μ_S=(+1.5414, -1.4409, -4.2722)  μ_L=(+0.0002, -0.0002, -0.0006)  μ=(+1.5416, -1.4411, -4.2727)
  shell 2 (Mn): Tr N=5.1853  μ_S=(+1.5416, -1.4410, -4.2726)  μ_L=(+0.0001, -0.0001, -0.0004)  μ=(+1.5417, -1.4411, -4.2731)
  shell 3 (Mn): Tr N=5.1828  μ_S=(-1.5425, +1.4419, +4.2753)  μ_L=(-0.0003, +0.0002, +0.0005)  μ=(-1.5428, +1.4421, +4.2757)
  shell 4 (Mn): Tr N=5.1983  μ_S=(+1.5377, -1.4374, -4.2618)  μ_L=(+0.0002, -0.0002, -0.0006)  μ=(+1.5379, -1.4376, -4.2624)
  (the other shells' lines are left out)



Our DFT code, high-frequency dielectric tensor by linear response in HSE06, polymorph S4, and the hybrid's share of exact exchange
  3.708   -0.010    0.015
 -0.010    3.601   -0.005
  0.015   -0.005    3.435
3 / trace = 3 / 10.744 = 0.279
Our DFT code warned that the k-mesh looks too coarse for this response.

On the structure relaxed in r2SCAN+EpsX+D4, polymorph S4 (60 atoms, P1, 12.229 Å³ an atom). The gaps are between the points of a coarse k-mesh, and so are upper limits
method and order                E (eV)         gap (eV)  net moment (μB)  moments (μB)
r2SCAN+EpsX+D4, lowest order    -119237.23405  4.938     0.0              Mn |m| 4.14 to 4.31
r2SCAN+EpsX+D4, parallel spins  -119237.08773  4.601     60.0             O |m| 0.02 to 0.10 Mn |m| 4.15 to 4.32
HSE06+D4, lowest order          -119054.60228  3.399     0.0              Mn |m| 4.09 to 4.26

The lowest order's own cell after that relaxation, and its moments over 0.3 μB, polymorph S4
a =   5.3292  -0.0004  -0.0072  (Å; length 5.329)
b =  -0.0169   8.6347  -0.0614  (Å; length 8.635)
c =  -0.7723  -1.3212  15.9561  (Å; length 16.029)
element  fractional position   moment (μB)
Mn       0.6552 0.3460 0.7484  +4.18
Mn       0.9834 0.9600 0.5914  -4.31
Mn       0.6587 0.0494 0.9080  -4.30
Mn       0.9879 0.6612 0.7546  +4.18
Mn       0.5117 0.5437 0.5935  -4.18
Mn       0.1321 0.4572 0.9077  -4.20
Mn       0.0765 0.3806 0.2397  -4.23
Mn       0.6878 0.9865 0.0895  +4.25
Mn       0.2281 0.0069 0.4067  +4.25
Mn       0.5842 0.6204 0.2527  -4.21
Mn       0.1416 0.5855 0.0911  +4.17
Mn       0.6668 0.4113 0.4021  +4.14

Starting structure, polymorph S5, as r²SCAN+rVV10 relaxed it
atoms  volume (Å³ an atom)
60     12.398

Our DFT code, linear response in r²SCAN+U, polymorph S5, in a first state, with U in = Mn 4.0 eV, cell repeated 1×1×1
Crystal: 60 atoms, lattice volume = 743.860 Å³
Mn (atom 40 and its equivalents): n₀ = 5.1727, χ₀ = -0.0403 eV⁻¹, χ = -0.0360 eV⁻¹, U = 2.960 eV
Mn (atom 41 and its equivalents): n₀ = 5.1773, χ₀ = -0.0397 eV⁻¹, χ = -0.0354 eV⁻¹, U = 3.074 eV
Mn (atom 42 and its equivalents): n₀ = 5.1816, χ₀ = -0.0401 eV⁻¹, χ = -0.0356 eV⁻¹, U = 3.143 eV
Mn (atom 43 and its equivalents): n₀ = 5.1758, χ₀ = -0.0412 eV⁻¹, χ = -0.0367 eV⁻¹, U = 3.004 eV
Mn (atom 44 and its equivalents): n₀ = 5.1908, χ₀ = -0.0421 eV⁻¹, χ = -0.0372 eV⁻¹, U = 3.144 eV
Mn (atom 45 and its equivalents): n₀ = 5.1913, χ₀ = -0.0413 eV⁻¹, χ = -0.0366 eV⁻¹, U = 3.105 eV
Mn (atom 46 and its equivalents): n₀ = 5.1800, χ₀ = -0.0433 eV⁻¹, χ = -0.0381 eV⁻¹, U = 3.127 eV
Mn (atom 47 and its equivalents): n₀ = 5.1757, χ₀ = -0.0395 eV⁻¹, χ = -0.0351 eV⁻¹, U = 3.194 eV
(the other sites' lines are left out, though they count in each element's mean)

Our DFT code, linear response in r²SCAN+U, polymorph S5, in the lowest state of the search below, with U in = Mn 3.1 eV, cell repeated 1×1×1
Crystal: 60 atoms, lattice volume = 743.860 Å³
Mn (atom 40 and its equivalents): n₀ = 5.1850, χ₀ = -0.0450 eV⁻¹, χ = -0.0395 eV⁻¹, U = 3.103 eV
Mn (atom 41 and its equivalents): n₀ = 5.1897, χ₀ = -0.0444 eV⁻¹, χ = -0.0388 eV⁻¹, U = 3.224 eV
Mn (atom 42 and its equivalents): n₀ = 5.1938, χ₀ = -0.0446 eV⁻¹, χ = -0.0389 eV⁻¹, U = 3.294 eV
Mn (atom 43 and its equivalents): n₀ = 5.1883, χ₀ = -0.0461 eV⁻¹, χ = -0.0402 eV⁻¹, U = 3.146 eV
Mn (atom 44 and its equivalents): n₀ = 5.2040, χ₀ = -0.0469 eV⁻¹, χ = -0.0407 eV⁻¹, U = 3.276 eV
Mn (atom 45 and its equivalents): n₀ = 5.2044, χ₀ = -0.0459 eV⁻¹, χ = -0.0399 eV⁻¹, U = 3.245 eV
Mn (atom 46 and its equivalents): n₀ = 5.1929, χ₀ = -0.0485 eV⁻¹, χ = -0.0419 eV⁻¹, U = 3.265 eV
Mn (atom 47 and its equivalents): n₀ = 5.1874, χ₀ = -0.0441 eV⁻¹, χ = -0.0384 eV⁻¹, U = 3.357 eV
(the other sites' lines are left out, though they count in each element's mean)

U by element, polymorph S5. The U used comes from the state before the last search, as the mean over that element's sites, and the last column is how far it moves when recalculated in that search's lowest state
element  U used (eV)  from             change (eV)
Mn       3.1          linear response  0.14

Occupation-matrix control in r²SCAN+U, polymorph S5, Mn with 3 electrons: 12 of 12 starts converged, and the lowest 10 end within 1 meV an ion of each other
above lowest (eV an ion)  gap (eV)  moments (μB)
0.0000                    2.25      Mn |m| 4.12 to 4.22

Our DFT code, U-ramping in r²SCAN+U, polymorph S5 (some columns)
ramp step   1: up U = 0.0000 eV  F+E_penalty+E_count = -119257.56530660 eV  (n_scf = 26, accepted)
ramp step   2: up U = 0.2500 eV  F+E_penalty+E_count = -119257.11729055 eV  (n_scf = 11, accepted)
ramp step   3: up U = 0.5000 eV  F+E_penalty+E_count = -119256.67845115 eV  (n_scf = 11, accepted)
ramp step   4: up U = 1.0000 eV  F+E_penalty+E_count = -119255.82725049 eV  (n_scf = 12, accepted)
ramp step   5: up U = 1.5000 eV  F+E_penalty+E_count = -119255.00972514 eV  (n_scf = 12, accepted)
ramp step   6: up U = 2.2500 eV  F+E_penalty+E_count = -119253.84266984 eV  (n_scf = 13, accepted)
ramp step   7: up U = 3.0000 eV  F+E_penalty+E_count = -119252.74185458 eV  (n_scf = 13, accepted)
ramp step   8: up U = 3.1000 eV  F+E_penalty+E_count = -119252.59981390 eV  (n_scf = 10, accepted)

The routes to the ground state at that U, polymorph S5. Each is named for its start, which the run is free to leave. The fillings tried have the nominal charge's count of electrons, or one within an electron of it. Where none of them beat the state that the search began with, an element's lowest filling is that state's
route                          E (eV)         gap (eV)  moments (μB)
lowest of all                  -119252.7441   2.532     Mn |m| 4.11 to 4.22
each element's lowest filling  -119252.59981  2.25      Mn |m| 4.12 to 4.22
Our code's search              -119252.7441   2.532     Mn |m| 4.11 to 4.22
U-ramping                      -119252.59981  2.249     Mn |m| 4.12 to 4.22

The state that goes on, after relaxation of the cell and atoms in r²SCAN+U+D4, polymorph S5
state      atoms  volume (Å³ an atom)  space group  E (eV)         gap (eV)  moments (μB)
filling 1  60     12.554               P1           -119258.74941  2.305     Mn |m| 4.15 to 4.25

The primitive cell to which the supercells and wavevectors below refer, and its spins, polymorph S5
a =   8.5101  -0.0241   0.0066  (Å; length 8.510)
b =  -0.9149   8.7010  -0.0103  (Å; length 8.749)
c =  -3.2598  -0.4780  10.1734  (Å; length 10.694)
element  fractional position   moment (μB)
Mn       0.5108 0.6374 0.3633  +4.22
Mn       0.8155 0.0395 0.1337  +4.25
Mn       0.1774 0.9871 0.2192  +4.23
Mn       0.4850 0.3784 0.1060  +4.23
Mn       0.8177 0.4382 0.3923  +4.15
Mn       0.1837 0.5728 0.4862  +4.25
Mn       0.5098 0.6177 0.8700  +4.20
Mn       0.8399 0.0401 0.6398  +4.21
Mn       0.1808 0.7882 0.7261  +4.15
Mn       0.5050 0.3279 0.5732  +4.17
Mn       0.8208 0.4393 0.8972  +4.19
Mn       0.1889 0.5829 0.0047  +4.17

Collinear spin orders in r²SCAN+U, polymorph S5: the lowest 14 of 38, each against parallel spins in its own supercell (rows of the matrix on the primitive cell)
supercell    spins         above parallel (meV a primitive cell)  gap (eV)
100/010/001  udududuuddud  -122.647                               2.61
100/010/001  udududududud  -122.374                               2.64
100/010/001  uududddduuud  -120.842                               2.62
100/010/001  udududuuudud  -115.391                               2.59
100/010/001  uudduududduu  -109.736                               2.54
100/010/001  uddudddduudd  -109.545                               2.56
100/010/001  uudduduuudud  -109.300                               2.60
100/010/001  uduudddduuud  -107.617                               2.59
100/010/001  uduuddududdd  -105.800                               2.55
100/010/001  ududuuududud  -104.834                               2.62
100/010/001  udududuuuudu  -102.750                               2.48
100/010/001  ududduuduudu  -99.527                                2.60
100/010/001  uuduudduuuud  -96.707                                2.46
100/010/001  uudududduuuu  -94.826                                2.53

The order that is called the lowest from here on, polymorph S5
udududuuddud in 100/010/001

Heisenberg fit, E = −Σ J s·s′ over pairs of unit spins within 7.0 Å, polymorph S5: 38 orders, rms energy 93.069 meV, rms miss of an order that is left out 8.835 meV
pair   distance (Å)  pairs a cell  J (meV)         error (meV)
Mn–Mn  3.02–3.18     6             -3.254          0.312
Mn–Mn  3.23–3.42     4             -2.269          0.399
Mn–Mn  3.44–3.56     6             -2.567          0.290
Mn–Mn  3.72–3.92     4             -2.862          0.402
Mn–Mn  3.96–4.13     3             -2.948          0.406
Mn–Mn  4.18–4.37     5             0.081           0.347
Mn–Mn  4.39–4.49     4             -0.495          0.367
Mn–Mn  4.64–4.76     5             -1.268          0.321
Mn–Mn  4.86–4.98     2             -0.387          0.434
Mn–Mn  5.16–5.35     6             -0.035          0.234
Mn–Mn  5.39–5.57     8             not determined
Mn–Mn  5.61–5.81     16            -0.279          0.152
Mn–Mn  5.82–6.02     18            -0.057          0.143
Mn–Mn  6.03–6.23     17            0.026           0.118
Mn–Mn  6.25–6.44     15            not determined
Mn–Mn  6.48–6.67     15            not determined
Mn–Mn  6.74–6.93     7             not determined
Mn–Mn  6.96–6.96     1             not determined

Our DFT code, HSE06, polymorph S5, the lowest order, run in supercell 100/010/001
Crystal: 60 atoms, lattice volume = 753.233 Å³
Magnetization: 0.0000 μB (266.0000 up, 266.0000 down)
Absolute magnetization: 58.6980 μB (∫|ρ↑−ρ↓|, with the PAW one-centre terms)
E sigma→0 (E₀):  -119040.702475 eV

Our DFT code, HSE06, polymorph S5, a rival (udududududud in 100/010/001), run in supercell 100/010/001
Crystal: 60 atoms, lattice volume = 753.233 Å³
Magnetization: 0.0000 μB (266.0000 up, 266.0000 down)
Absolute magnetization: 58.7147 μB (∫|ρ↑−ρ↓|, with the PAW one-centre terms)
E sigma→0 (E₀):  -119040.704451 eV

That rival above the lowest order, polymorph S5. It is the closest among the orders that fit one supercell with the lowest, kept their moments before the hybrid and differ from it in the fitted pairs' alignments. The hybrid's difference is rounded to a hundredth of a meV
functional  meV a primitive cell
r²SCAN+U    0.273
HSE06       -1.980

Classical Monte Carlo on the fitted couplings, without anisotropy, polymorph S5. Those that aren't determined keep the damped fit's own values. The order parameter m is the root of the spins' share in their strongest wavevector, and the other columns are the largest cell's. χ is from the net moment's mean square with nothing subtracted, so in a cell with a net moment it grows with the cell
T (K)  m, 384 spins  m, 1152 spins  m, 4608 spins  C (k_B a spin)  χ (μB/T a spin)  net moment / saturation  wavevector
3.45   0.703         0.688          0.681          1.09            0.0454           0.003                    0.5 0.5 0
4.57   0.673         0.655          0.650          1.20            0.0507           0.003                    0.5 0.5 0
5.66   0.639         0.621          0.609          1.00            0.0558           0.004                    0.5 0.5 0
7.5    0.587         0.547          0.520          1.23            0.0494           0.004                    0.5 0.5 0
9.96   0.477         0.418          0.371          1.35            0.0493           0.005                    0.5 0.5 0
12.3   0.344         0.240          0.144          0.77            0.0544           0.005                    0.5 0.5 0
16.3   0.303         0.193          0.107          0.74            0.0489           0.006                    0.5 0.375 0
20.2   0.297         0.185          0.098          0.61            0.0522           0.007                    0.5 0.375 0
26.8   0.290         0.177          0.093          0.41            0.0463           0.008                    0.375 0.375 0.167
